# Searches of neighbouring compositions: In2Ni3Si3

DFT here is VASP in r²SCAN+rVV10. “The potential” is a learned interatomic potential.

In2SiNi5, as DFT relaxed it:
P21; a 6.253, b 7.033, c 9.589, α 90.0, β 96.2, γ 90.0
In 2a 0.600 0.104 0.932
In 2a 0.086 0.905 0.928
In 2a 0.731 0.939 0.218
In 2a 0.244 0.068 0.234
Si 2a 0.406 0.890 0.573
Si 2a 0.946 0.104 0.594
Ni 2a 0.268 0.216 0.498
Ni 2a 0.425 0.768 0.814
Ni 2a 0.745 0.748 0.994
Ni 2a 0.627 0.059 0.445
Ni 2a 0.081 0.772 0.650
Ni 2a 0.732 0.930 0.718
Ni 2a 0.062 0.734 0.179
Ni 2a 0.041 0.923 0.420
Ni 2a 0.605 0.257 0.652
Ni 2a 0.277 0.081 0.736
In has 9 to 11 neighbours at 2.49–3.21 Å (uncounted ones from 3.15); Si has 10 neighbours at 2.23–2.61 Å; Ni has 8 to 13 neighbours at 2.23–3.15 Å (uncounted ones from 2.80).

The relaxation of In2SiNi5 on the coarser k-mesh, printed by the script:
step   energy/eV  volume/Å³  force/(eV/Å)  pressure/GPa  cycles
   1  -469.19521    424.152        0.1323         -2.21      26
   2   -469.2465     418.85        0.0323        -0.562      20
   3  -469.23635     416.53        0.0221         1.069      23
   4  -469.24487    418.102        0.0119         0.527      23
   5  -469.24669    418.579        0.0176         0.604      24
   6   -469.0583    431.491        0.0912        -4.417      20
   7  -469.24443    420.177        0.0129        -0.438      22
   8  -469.24626    419.519        0.0056         0.589      28
   9  -469.24385     418.85        0.0239        -0.025      23
  10  -469.24451    418.784        0.0417         1.505      19
  11  -469.23721    420.003        0.0561        -0.283      22
  12  -469.24402    419.203        0.0191        -0.055      23

VASP's OSZICAR for In2SiNi5, on the final 6×5×4 k-mesh:
       N       E                     dE             d eps       ncg     rms          rms(c)
DAV:   1    -0.480891098662E+03   -0.48089E+03   -0.13200E+01 33700   0.222E+02    0.482E+01
DAV:   2    -0.605805496195E+03   -0.12491E+03   -0.31382E+02 31670   0.782E+02    0.963E+01
DAV:   3    -0.528772034243E+03    0.77033E+02   -0.19153E+02 34820   0.397E+02    0.616E+01
DAV:   4    -0.493254473728E+03    0.35518E+02   -0.56133E+01 40040   0.223E+02    0.380E+01
DAV:   5    -0.482352266039E+03    0.10902E+02   -0.14942E+01 35190   0.149E+02    0.302E+01
DAV:   6    -0.477375059436E+03    0.49772E+01   -0.89946E+00 37290   0.767E+01    0.243E+01
DAV:   7    -0.472805502388E+03    0.45696E+01   -0.48051E+00 37940   0.687E+01    0.182E+01
DAV:   8    -0.470105274756E+03    0.27002E+01   -0.45757E+00 44350   0.569E+01    0.107E+01
DAV:   9    -0.469608069787E+03    0.49720E+00   -0.19545E+00 40570   0.371E+01    0.673E+00
DAV:  10    -0.469518578524E+03    0.89491E-01   -0.58498E-01 37420   0.234E+01    0.557E+00
DAV:  11    -0.469406495277E+03    0.11208E+00   -0.33640E-01 40210   0.199E+01    0.460E+00
DAV:  12    -0.469358627828E+03    0.47867E-01   -0.59650E-01 41840   0.314E+01    0.376E+00
DAV:  13    -0.469367093633E+03   -0.84658E-02   -0.40419E-01 43510   0.155E+01    0.356E+00
DAV:  14    -0.469304776571E+03    0.62317E-01   -0.81386E-02 35680   0.117E+01    0.207E+00
DAV:  15    -0.469279642947E+03    0.25134E-01   -0.77044E-02 44930   0.850E+00    0.725E-01
DAV:  16    -0.469283515607E+03   -0.38727E-02   -0.32216E-02 44060   0.421E+00    0.816E-01
DAV:  17    -0.469283728827E+03   -0.21322E-03   -0.20212E-02 33070   0.709E+00    0.790E-01
DAV:  18    -0.469280350813E+03    0.33780E-02   -0.53215E-03 35610   0.413E+00    0.254E-01
DAV:  19    -0.469281103217E+03   -0.75240E-03   -0.27553E-03 41670   0.151E+00    0.356E-01
DAV:  20    -0.469280253332E+03    0.84989E-03   -0.13733E-03 31040   0.151E+00    0.104E-01
DAV:  21    -0.469280278922E+03   -0.25590E-04   -0.10161E-03 41170   0.642E-01    0.514E-02
DAV:  22    -0.469280306634E+03   -0.27712E-04   -0.37440E-04 32270   0.381E-01    0.309E-02
DAV:  23    -0.469280308428E+03   -0.17942E-05   -0.79289E-05 27510   0.169E-01
   1 F= -.46928031E+03 E0= -.46924390E+03  d E =-.728205E-01

In5Si4Ni9, as DFT relaxed it:
P6/mmm; a 5.119, b 5.119, c 11.654, α 90.0, β 90.0, γ 120.0
In 1b 0.000 0.000 0.500
In 2c 0.667 0.333 0.000
In 2e 0.000 0.000 0.173
Si 4h 0.667 0.333 0.657
Ni 6i 0.000 0.500 0.807
Ni 3g 0.000 0.500 0.500
In has 2 to 12 Si at 3.47–4.00 Å; Ni has 2 or 4 Si at 2.29–2.35 Å; In–Ni contacts of 2.56–2.57 Å.

The relaxation of In5Si4Ni9 on the coarser k-mesh, printed by the script:
step   energy/eV  volume/Å³  force/(eV/Å)  pressure/GPa  cycles
   1  -264.04659     265.99        0.1078        -0.928      14
   2  -264.05343     264.43        0.0066         0.081      18

VASP's OSZICAR for In5Si4Ni9, on the final 8×8×3 k-mesh:
       N       E                     dE             d eps       ncg     rms          rms(c)
DAV:   1    -0.264445066789E+03   -0.26445E+03   -0.56261E+00 11208   0.421E+01    0.699E+00
DAV:   2    -0.267427840050E+03   -0.29828E+01   -0.15586E+01  9392   0.168E+02    0.193E+01
DAV:   3    -0.263881400377E+03    0.35464E+01   -0.50865E+00  8896   0.110E+02    0.280E+00
DAV:   4    -0.263947625786E+03   -0.66225E-01   -0.79393E-01 10600   0.222E+01    0.217E+00
DAV:   5    -0.263953799384E+03   -0.61736E-02   -0.25028E-01 10672   0.150E+01    0.986E-01
DAV:   6    -0.263949602564E+03    0.41968E-02   -0.65967E-02  9512   0.859E+00    0.424E-01
DAV:   7    -0.263949722391E+03   -0.11983E-03   -0.19192E-02 10904   0.397E+00    0.191E-01
DAV:   8    -0.263949706595E+03    0.15796E-04   -0.33809E-03 11104   0.142E+00    0.400E-02
DAV:   9    -0.263949776672E+03   -0.70077E-04   -0.49734E-04 10760   0.379E-01    0.300E-02
DAV:  10    -0.263949798483E+03   -0.21811E-04   -0.92728E-05  8240   0.155E-01    0.190E-02
DAV:  11    -0.263949820668E+03   -0.22185E-04   -0.12869E-05  5120   0.943E-02    0.861E-03
DAV:  12    -0.263949818777E+03    0.18904E-05   -0.37739E-06  4216   0.600E-02
   1 F= -.26394982E+03 E0= -.26393536E+03  d E =-.289172E-01

InSiNi3, as DFT relaxed it:
C2/c; a 9.816, b 16.128, c 6.521, α 90.0, β 90.0, γ 90.0
In 8f 0.625 0.949 0.394
In 8f 0.125 0.949 0.394
Si 8f 0.625 0.823 0.935
Si 8f 0.625 0.322 0.934
Ni 4e 0.500 0.080 0.250
Ni 4e 0.500 0.808 0.250
Ni 8f 0.250 0.191 0.749
Ni 8f 0.250 0.920 0.750
Ni 8f 0.375 0.195 0.421
Ni 4e 0.500 0.580 0.250
Ni 4e 0.500 0.309 0.250
Ni 8f 0.374 0.695 0.422
In has 4 Si at 3.38–3.71 Å; Ni has 2 or 4 Si at 2.26–2.74 Å; In–Ni contacts of 2.61–2.62 Å.

The relaxation of InSiNi3 on the coarser k-mesh, printed by the script:
step   energy/eV  volume/Å³  force/(eV/Å)  pressure/GPa  cycles
   1   -558.9189    522.235        0.1279        -2.066      22
   2  -559.02153    516.924        0.1501        -0.428      25
   3  -559.02519    514.871         0.053         0.741      22
   4   -559.0308    516.195        0.0168        -0.047      21

VASP's OSZICAR for InSiNi3, on the final 5×4×4 k-mesh:
       N       E                     dE             d eps       ncg     rms          rms(c)
DAV:   1    -0.570121058480E+03   -0.57012E+03   -0.22493E+01 34624   0.158E+02    0.404E+01
DAV:   2    -0.672752471425E+03   -0.10263E+03   -0.40437E+02 24688   0.672E+02    0.968E+01
DAV:   3    -0.608591782554E+03    0.64161E+02   -0.18739E+02 25608   0.403E+02    0.578E+01
DAV:   4    -0.571516387521E+03    0.37075E+02   -0.38435E+01 29144   0.199E+02    0.292E+01
DAV:   5    -0.567329412835E+03    0.41870E+01   -0.13749E+01 29992   0.856E+01    0.237E+01
DAV:   6    -0.564127438069E+03    0.32020E+01   -0.49878E+00 30232   0.601E+01    0.200E+01
DAV:   7    -0.559917683830E+03    0.42098E+01   -0.52097E+00 32080   0.734E+01    0.112E+01
DAV:   8    -0.559217653483E+03    0.70003E+00   -0.38169E+00 33864   0.444E+01    0.544E+00
DAV:   9    -0.559073365059E+03    0.14429E+00   -0.14002E+00 33424   0.374E+01    0.400E+00
DAV:  10    -0.559131407449E+03   -0.58042E-01   -0.83665E-01 24224   0.352E+01    0.362E+00
DAV:  11    -0.559249174392E+03   -0.11777E+00   -0.35381E-01 28056   0.241E+01    0.449E+00
DAV:  12    -0.559059160859E+03    0.19001E+00   -0.31884E-01 26136   0.279E+01    0.798E-01
DAV:  13    -0.559075688751E+03   -0.16528E-01   -0.17371E-01 33536   0.833E+00    0.770E-01
DAV:  14    -0.559076677381E+03   -0.98863E-03   -0.27952E-02 26784   0.450E+00    0.492E-01
DAV:  15    -0.559076870865E+03   -0.19348E-03   -0.18789E-02 31288   0.508E+00    0.382E-01
DAV:  16    -0.559077040615E+03   -0.16975E-03   -0.10947E-02 31840   0.246E+00    0.294E-01
DAV:  17    -0.559076508428E+03    0.53219E-03   -0.29697E-03 29208   0.179E+00    0.592E-02
DAV:  18    -0.559076673060E+03   -0.16463E-03   -0.18869E-03 27680   0.580E-01    0.337E-02
DAV:  19    -0.559076694526E+03   -0.21466E-04   -0.29073E-04 25272   0.362E-01    0.410E-02
DAV:  20    -0.559076666627E+03    0.27899E-04   -0.87079E-05 18392   0.386E-01    0.312E-02
DAV:  21    -0.559076667346E+03   -0.71886E-06   -0.40633E-05 13984   0.218E-01
   1 F= -.55907667E+03 E0= -.55904269E+03  d E =-.679475E-01

InSi2Ni5, as DFT relaxed it:
P21/m; a 5.888, b 3.482, c 9.577, α 90.0, β 94.5, γ 90.0
In 2e 0.305 0.750 0.447
Si 2e 0.751 0.750 0.922
Si 2e 0.771 0.750 0.266
Ni 2e 0.148 0.750 0.912
Ni 2e 0.968 0.250 0.364
Ni 2e 0.869 0.250 0.802
Ni 2e 0.495 0.250 0.909
Ni 2e 0.488 0.750 0.719
In has 6 Si at 3.31–3.93 Å; Ni has 2 to 5 Si at 2.20–2.51 Å; In–Ni contacts of 2.52 Å.

The relaxation of InSi2Ni5 on the coarser k-mesh, printed by the script:
step   energy/eV  volume/Å³  force/(eV/Å)  pressure/GPa  cycles
   1  -209.20431    197.294        0.1991        -1.769      17
   2  -209.22838    195.805        0.0389         0.046      19
   3  -209.23004      195.8          0.01        -0.256      22
   4  -209.22989    195.541        0.0188         0.905      30
   5  -209.22997    195.745        0.0317         0.394      22
   6  -209.22984    195.763        0.0127         0.278      21
   7  -209.22988    195.789        0.0102        -1.691      18
   8  -209.22979    195.754        0.0104        -0.065      23

VASP's OSZICAR for InSi2Ni5, on the final 10×6×4 k-mesh:
       N       E                     dE             d eps       ncg     rms          rms(c)
DAV:   1    -0.247883078490E+03   -0.24788E+03   -0.40092E+01 33408   0.569E+02    0.665E+01
DAV:   2    -0.433912470846E+03   -0.18603E+03   -0.65462E+02 27816   0.132E+03    0.117E+02
DAV:   3    -0.296053985646E+03    0.13786E+03   -0.37270E+02 34376   0.554E+02    0.623E+01
DAV:   4    -0.247440443960E+03    0.48614E+02   -0.93222E+01 36888   0.322E+02    0.447E+01
DAV:   5    -0.235348683243E+03    0.12092E+02   -0.24087E+01 35656   0.221E+02    0.379E+01
DAV:   6    -0.225074174986E+03    0.10275E+02   -0.96788E+00 36252   0.125E+02    0.315E+01
DAV:   7    -0.216011382886E+03    0.90628E+01   -0.12178E+01 38272   0.125E+02    0.245E+01
DAV:   8    -0.210124832987E+03    0.58865E+01   -0.92650E+00 41504   0.133E+02    0.989E+00
DAV:   9    -0.209861478036E+03    0.26335E+00   -0.33043E+00 40976   0.635E+01    0.772E+00
DAV:  10    -0.209294060829E+03    0.56742E+00   -0.11424E+00 41224   0.471E+01    0.338E+00
DAV:  11    -0.209204684771E+03    0.89376E-01   -0.67620E-01 42488   0.164E+01    0.166E+00
DAV:  12    -0.209271527107E+03   -0.66842E-01   -0.35665E-01 41944   0.219E+01    0.273E+00
DAV:  13    -0.209244603527E+03    0.26924E-01   -0.19308E-01 32608   0.158E+01    0.162E+00
DAV:  14    -0.209255940323E+03   -0.11337E-01   -0.56336E-02 33688   0.703E+00    0.211E+00
DAV:  15    -0.209223382647E+03    0.32558E-01   -0.80719E-02 42840   0.186E+01    0.553E-01
DAV:  16    -0.209223495127E+03   -0.11248E-03   -0.28431E-02 42288   0.293E+00    0.431E-01
DAV:  17    -0.209221977426E+03    0.15177E-02   -0.20860E-03 40912   0.232E+00    0.127E-01
DAV:  18    -0.209222141996E+03   -0.16457E-03   -0.19851E-03 38552   0.104E+00    0.103E-01
DAV:  19    -0.209222143261E+03   -0.12648E-05   -0.61683E-04 32552   0.131E+00    0.992E-02
DAV:  20    -0.209222176712E+03   -0.33450E-04   -0.36935E-04 35000   0.352E-01    0.982E-02
DAV:  21    -0.209222072735E+03    0.10398E-03   -0.89911E-05 26536   0.596E-01    0.290E-02
DAV:  22    -0.209222070285E+03    0.24502E-05   -0.54805E-05 27224   0.161E-01    0.200E-02
DAV:  23    -0.209222063616E+03    0.66689E-05   -0.56201E-06 14656   0.742E-02    0.168E-02
DAV:  24    -0.209222056103E+03    0.75126E-05   -0.23373E-06 13968   0.682E-02    0.116E-02
DAV:  25    -0.209222048467E+03    0.76362E-05   -0.17297E-06 13824   0.980E-02    0.614E-03
DAV:  26    -0.209222048910E+03   -0.44244E-06   -0.33251E-06 14488   0.445E-02
   1 F= -.20922205E+03 E0= -.20921028E+03  d E =-.235301E-01

SiNi3, as DFT relaxed it:
Pm-3m; a 3.454, b 3.454, c 3.454, α 90.0, β 90.0, γ 90.0
Si 1a 0.000 0.000 0.000
Ni 3c 0.000 0.500 0.500
Ni has 4 Si at 2.44 Å.

The relaxation of SiNi3 on the coarser k-mesh, printed by the script:
step  energy/eV  volume/Å³  force/(eV/Å)  pressure/GPa  cycles
   1  -47.62934     41.654             0        -2.665      11
   2    -47.634     41.066             0         0.854      12
   3  -47.63337     41.207             0         -0.01      12

VASP's OSZICAR for SiNi3, on the final 10×10×10 k-mesh:
       N       E                     dE             d eps       ncg     rms          rms(c)
DAV:   1    -0.476805502545E+02   -0.47681E+02   -0.87896E-01  8832   0.117E+01    0.225E+00
DAV:   2    -0.476834812891E+02   -0.29310E-02   -0.54711E-01  8736   0.286E+01    0.208E+00
DAV:   3    -0.476407716064E+02    0.42710E-01   -0.17602E-01  7920   0.177E+01    0.863E-01
DAV:   4    -0.476398744802E+02    0.89713E-03   -0.51096E-03  9696   0.111E+00    0.557E-02
DAV:   5    -0.476398875260E+02   -0.13046E-04   -0.17775E-04  9136   0.182E-01    0.428E-02
DAV:   6    -0.476398762111E+02    0.11315E-04   -0.90187E-06  7568   0.346E-02    0.698E-03
DAV:   7    -0.476398854953E+02   -0.92842E-05   -0.16660E-06  5184   0.311E-02    0.198E-03
DAV:   8    -0.476398873586E+02   -0.18633E-05   -0.26902E-07  4256   0.204E-02    0.628E-04
DAV:   9    -0.476398873448E+02    0.13788E-07   -0.13100E-07  4320   0.135E-02
   1 F= -.47639887E+02 E0= -.47635161E+02  d E =-.945333E-02

InNi, as DFT relaxed it:
P6/mmm; a 5.196, b 5.196, c 4.319, α 90.0, β 90.0, γ 120.0
In 2d 0.667 0.333 0.500
In 1a 0.000 0.000 0.000
Ni 3f 0.000 0.500 0.000
In has 6 or 9 neighbours at 2.60–3.00 Å; Ni has 10 neighbours at 2.60–2.63 Å.

The relaxation of InNi on the coarser k-mesh, printed by the script:
step   energy/eV  volume/Å³  force/(eV/Å)  pressure/GPa  cycles
   1  -105.10154    102.874             0        -2.159      14
   2  -105.11443    100.979             0         0.029      19

VASP's OSZICAR for InNi, on the final 8×8×8 k-mesh:
       N       E                     dE             d eps       ncg     rms          rms(c)
DAV:   1    -0.106480307491E+03   -0.10648E+03   -0.62875E+00 11664   0.673E+01    0.111E+01
DAV:   2    -0.109982078874E+03   -0.35018E+01   -0.37640E+01  9812   0.216E+02    0.214E+01
DAV:   3    -0.104960543425E+03    0.50215E+01   -0.93772E+00  9784   0.141E+02    0.203E+00
DAV:   4    -0.105118238950E+03   -0.15770E+00   -0.73343E-01 10992   0.156E+01    0.163E+00
DAV:   5    -0.105121184116E+03   -0.29452E-02   -0.58374E-02 11688   0.552E+00    0.391E-01
DAV:   6    -0.105121815092E+03   -0.63098E-03   -0.79269E-03 11976   0.182E+00    0.991E-02
DAV:   7    -0.105121945899E+03   -0.13081E-03   -0.90169E-04 11456   0.101E+00    0.556E-02
DAV:   8    -0.105122101482E+03   -0.15558E-03   -0.20227E-04 10648   0.479E-01    0.234E-02
DAV:   9    -0.105122089725E+03    0.11758E-04   -0.60388E-05 11264   0.273E-01    0.877E-03
DAV:  10    -0.105122082567E+03    0.71574E-05   -0.65886E-06  6080   0.804E-02    0.698E-03
DAV:  11    -0.105122080400E+03    0.21673E-05   -0.19103E-06  4936   0.577E-02    0.171E-03
DAV:  12    -0.105122081565E+03   -0.11649E-05   -0.93123E-07  4424   0.400E-02
   1 F= -.10512208E+03 E0= -.10511271E+03  d E =-.187390E-01

In7Ni3, as DFT relaxed it:
Im-3m; a 9.146, b 9.146, c 9.146, α 90.0, β 90.0, γ 90.0
In 12d 0.000 0.500 0.250
In 16f 0.160 0.160 0.160
Ni 12e 0.000 0.000 0.356
In has 7 or 8 neighbours at 2.64–3.23 Å; Ni has 9 neighbours at 2.64–2.74 Å.

The relaxation of In7Ni3 on the coarser k-mesh, printed by the script:
step   energy/eV  volume/Å³  force/(eV/Å)  pressure/GPa  cycles
   1  -389.07925    389.151        0.0673        -1.495      14
   2  -389.11153    382.491        0.0076        -0.017      17

VASP's OSZICAR for In7Ni3, on the final 5×5×5 k-mesh:
       N       E                     dE             d eps       ncg     rms          rms(c)
DAV:   1    -0.393669547967E+03   -0.39367E+03   -0.21195E+01  6448   0.108E+02    0.195E+01
DAV:   2    -0.410854616660E+03   -0.17185E+02   -0.98392E+01  5448   0.255E+02    0.557E+01
DAV:   3    -0.388289392051E+03    0.22565E+02   -0.42610E+01  5672   0.165E+02    0.375E+00
DAV:   4    -0.389221644117E+03   -0.93225E+00   -0.59067E+00  6080   0.261E+01    0.317E+00
DAV:   5    -0.389151213178E+03    0.70431E-01   -0.38830E-01  6552   0.959E+00    0.911E-01
DAV:   6    -0.389150212046E+03    0.10011E-02   -0.75961E-02  6408   0.381E+00    0.494E-01
DAV:   7    -0.389152148367E+03   -0.19363E-02   -0.18821E-02  5456   0.250E+00    0.378E-01
DAV:   8    -0.389153454907E+03   -0.13065E-02   -0.46859E-03  6648   0.112E+00    0.432E-01
DAV:   9    -0.389153143324E+03    0.31158E-03   -0.11717E-03  6320   0.771E-01    0.224E-01
DAV:  10    -0.389152928558E+03    0.21477E-03   -0.15423E-03  6032   0.102E+00    0.341E-02
DAV:  11    -0.389152948224E+03   -0.19666E-04   -0.18403E-04  5536   0.210E-01    0.220E-02
DAV:  12    -0.389152916035E+03    0.32189E-04   -0.65665E-06  2352   0.811E-02    0.368E-02
DAV:  13    -0.389152943641E+03   -0.27606E-04   -0.33559E-05  3048   0.232E-01    0.599E-02
DAV:  14    -0.389152990218E+03   -0.46577E-04   -0.93952E-05  4480   0.170E-01    0.136E-01
DAV:  15    -0.389152996110E+03   -0.58915E-05   -0.12501E-05  2424   0.933E-02
   1 F= -.38915300E+03 E0= -.38912920E+03  d E =-.475991E-01

SiNi2, as DFT relaxed it:
Pnma; a 4.887, b 3.696, c 7.002, α 90.0, β 90.0, γ 90.0
Si 4c 0.293 0.250 0.614
Ni 4c 0.457 0.250 0.291
Ni 4c 0.327 0.250 0.940
Ni has 5 Si at 2.29–2.64 Å.

The relaxation of SiNi2 on the coarser k-mesh, printed by the script:
step   energy/eV  volume/Å³  force/(eV/Å)  pressure/GPa  cycles
   1  -140.25949    127.837         0.062        -1.841      14
   2  -140.27525    126.479        0.0146        -0.064      20
   3  -140.27554    126.477         0.006         0.077      16

VASP's OSZICAR for SiNi2, on the final 9×7×5 k-mesh:
       N       E                     dE             d eps       ncg     rms          rms(c)
DAV:   1    -0.140745312026E+03   -0.14075E+03   -0.47483E+00 23112   0.433E+01    0.657E+00
DAV:   2    -0.141070861053E+03   -0.32555E+00   -0.43095E+00 16832   0.134E+02    0.997E+00
DAV:   3    -0.140566841499E+03    0.50402E+00   -0.28022E+00 16352   0.132E+02    0.612E+00
DAV:   4    -0.140291118773E+03    0.27572E+00   -0.55801E-01 20880   0.486E+01    0.160E+00
DAV:   5    -0.140311597906E+03   -0.20479E-01   -0.23931E-01 18032   0.156E+01    0.100E+00
DAV:   6    -0.140301155758E+03    0.10442E-01   -0.61549E-02 18336   0.930E+00    0.150E-01
DAV:   7    -0.140302366123E+03   -0.12104E-02   -0.11512E-02 22520   0.190E+00    0.133E-01
DAV:   8    -0.140302458152E+03   -0.92029E-04   -0.98876E-04 21128   0.121E+00    0.488E-02
DAV:   9    -0.140302450522E+03    0.76300E-05   -0.29269E-04 21528   0.516E-01    0.162E-02
DAV:  10    -0.140302453939E+03   -0.34168E-05   -0.11971E-05 10608   0.136E-01
   1 F= -.14030245E+03 E0= -.14028884E+03  d E =-.272190E-01

The lowest states of the two searches for In2Si2Ni3, in the potential:
group  atoms  Å³/atom  meV/atom
P-1       14    14.87       0.0
Cm        28    14.71      12.1
Cm        28    14.88      17.9
P-1       14    14.68      18.5
P-1       14    14.68      18.5
C2/m       7    15.14      18.9
C2/m       7    15.14      18.9
P-3m1      7    15.86      19.9
P-3m1      7    15.86      19.9
P-1       28    14.52      20.0
P21/c     28    14.67      23.0
P21/c     28    15.16      26.6

The lowest of them:
P-1; a 6.079, b 6.258, c 6.262, α 90.1, β 107.5, γ 112.4
In 2i 0.196 0.132 0.245
In 2i 0.346 0.000 0.773
Si 2i 0.779 0.418 0.539
Si 2i 0.741 0.534 0.074
Ni 2i 0.509 0.551 0.300
Ni 2i 0.025 0.222 0.582
Ni 2i 0.834 0.283 0.897
In has 3 or 4 Si at 2.89–3.41 Å; Ni has 3 or 4 Si at 2.23–2.37 Å; In–Ni contacts of 2.53–2.56 Å.

The lowest states of the two searches for In3Si2Ni6, in the potential:
group  atoms  Å³/atom  meV/atom
P1        22    14.02       0.0
P1        22    14.02       3.2
Cm        11    13.54       3.8
P1        22    14.00       9.3
P1        22    14.00      10.1
P1        22    14.04      12.1
Cm        11    13.56      13.3
Pbam      44    13.08      21.0
Fmm2      33    13.08      22.6
Imm2      11    13.45      22.7
P1        22    13.64      26.7
P-1       22    13.53      27.3

The lowest of them:
P1; a 6.457, b 6.848, c 7.035, α 92.3, β 95.7, γ 93.9
In 0.432 0.016 0.652
In 0.907 0.112 0.665
In 0.232 0.045 0.046
In 0.543 0.803 0.253
In 0.013 0.828 0.374
In 0.575 0.362 0.421
Si 0.848 0.624 0.864
Si 0.247 0.489 0.795
Si 0.132 0.432 0.289
Si 0.662 0.199 0.036
Ni 0.965 0.469 0.568
Ni 0.497 0.729 0.889
Ni 0.786 0.530 0.161
Ni 0.589 0.383 0.779
Ni 0.842 0.928 0.014
Ni 0.158 0.674 0.078
Ni 0.996 0.332 0.964
Ni 0.107 0.805 0.741
Ni 0.709 0.752 0.599
Ni 0.332 0.628 0.522
Ni 0.896 0.183 0.295
Ni 0.395 0.393 0.082
In has 1 to 5 Si at 2.92–3.83 Å (uncounted ones from 3.58); Ni has 1 to 4 Si at 2.22–2.50 Å; In–Ni contacts of 2.51 Å.

The lowest states of the two searches for In5Si2Ni6, in the potential:
group  atoms  Å³/atom  meV/atom
C2/c      52    15.28       0.0
P1        52    15.45      15.6
P-1       52    15.39      17.5
P1        52    15.33      17.8
P-1       52    15.36      19.1
P-1       52    15.41      19.3
Imma      26    14.92      20.6
P1        26    15.62      25.3
Pmma      26    14.89      26.2
Cm        13    15.29      31.9
P-1       13    15.40      33.5
P-62m     13    15.79      34.0

The lowest of them:
C2/c; a 33.627, b 8.886, c 5.336, α 90.0, β 94.4, γ 90.0
In 8f 0.943 0.250 0.224
In 8f 0.882 0.424 0.691
In 8f 0.844 0.248 0.168
In 8f 0.798 0.755 0.138
In 8f 0.883 0.923 0.193
Si 4e 0.000 0.596 0.250
Si 8f 0.756 0.541 0.648
Si 4e 0.000 0.101 0.750
Ni 8f 0.945 0.749 0.225
Ni 8f 0.769 0.815 0.673
Ni 8f 0.950 0.500 0.976
Ni 8f 0.813 0.501 0.404
Ni 8f 0.951 0.000 0.477
Ni 8f 0.815 0.005 0.911
In has 7 to 12 neighbours at 2.59–3.32 Å (uncounted ones from 2.98); Si has 6 or 7 neighbours at 2.25–2.85 Å (uncounted ones from 2.69, among them Si); Ni has 9 to 11 neighbours at 2.25–2.82 Å.

The lowest states of the two searches for In3SiNi4, in the potential:
group   atoms  Å³/atom  meV/atom
Cmmm        8    14.06       0.0
Cmmm        8    14.06       0.0
P-1        16    14.91       0.1
P-1        16    14.91       0.1
P-1        16    14.94       0.1
P-1        16    14.94       0.1
P1         32    14.88       9.5
P4/mmm      8    14.12      13.9
P4/mmm      8    14.12      13.9
P1         32    14.96      23.9
P1         16    14.68      24.6
P-1        32    14.21      24.9

The lowest of them:
Cmmm; a 6.235, b 12.338, c 2.923, α 90.0, β 90.0, γ 90.0
In 4j 0.500 0.759 0.500
In 2c 0.500 0.000 0.500
Si 2d 0.000 0.000 0.500
Ni 8p 0.792 0.892 0.000
In has 12 or 13 neighbours at 2.69–3.13 Å (uncounted ones from 3.12, among them Si); Si has 8 neighbours at 2.37 Å; Ni has 12 neighbours at 2.37–2.92 Å.

The lowest states of the two searches for In4Si4Ni9, in the potential:
group  atoms  Å³/atom  meV/atom
P-1       34    13.76       0.0
P-1       17    13.63       1.2
P1        51    13.79       1.6
P-1       17    13.67       2.9
P1        34    13.64      16.6
P1        51    13.76      18.7
P1        34    13.65      25.8
P1        34    13.59      26.2
P1        34    13.69      26.4
Cm        34    13.60      32.3
P1        34    13.62      33.6
P1        34    13.56      33.8

The lowest of them:
P-1; a 6.476, b 8.227, c 9.965, α 74.4, β 72.6, γ 70.0
In 2i 0.586 0.362 0.130
In 2i 0.931 0.146 0.352
In 2i 0.454 0.057 0.354
In 2i 0.024 0.482 0.146
Si 2i 0.110 0.306 0.569
Si 2i 0.385 0.186 0.972
Si 2i 0.987 0.097 0.836
Si 2i 0.527 0.432 0.646
Ni 2i 0.010 0.213 0.031
Ni 2i 0.308 0.995 0.169
Ni 2i 0.805 0.453 0.423
Ni 2i 0.508 0.271 0.488
Ni 2i 0.705 0.054 0.071
Ni 2i 0.304 0.237 0.754
Ni 2i 0.221 0.443 0.343
Ni 2i 0.657 0.321 0.860
Ni 2i 0.834 0.189 0.621
In has 2 to 5 Si at 2.92–3.79 Å (uncounted ones from 3.63); Ni has 3 or 4 Si at 2.18–2.58 Å; In–Ni contacts of 2.54–2.65 Å.

The lowest states of the two searches for In5Si4Ni9, in the potential:
group   atoms  Å³/atom  meV/atom
P6/mmm     18    14.78       0.0
P6/mmm     18    14.78       0.0
Pmna       36    14.79      21.9
P3m1       36    14.83      30.2
Pm         36    14.80      34.6
Pmma       36    14.78      37.2
Pmm2       36    14.83      37.8
Fmm2       36    14.79      38.8
Pmmn       36    14.84      41.3
Pmmn       36    14.84      41.3
Cm         18    14.40      42.7
P1         36    14.15      48.1

The lowest of them:
P6/mmm; a 5.133, b 5.133, c 11.655, α 90.0, β 90.0, γ 120.0
In 1b 0.000 0.000 0.500
In 2c 0.667 0.333 0.000
In 2e 0.000 0.000 0.173
Si 4h 0.667 0.333 0.657
Ni 6i 0.000 0.500 0.808
Ni 3g 0.000 0.500 0.500
In has 2 to 12 Si at 3.48–4.00 Å; Ni has 2 or 4 Si at 2.30–2.35 Å; In–Ni contacts of 2.57–2.58 Å.

The lowest states of the two searches for In5Si2Ni9, in the potential:
group  atoms  Å³/atom  meV/atom
P1        32    13.99       0.0
Cm        16    13.96       0.5
P1        64    14.10       8.6
P1        32    14.07      10.6
P1        32    13.98      11.9
Cm        16    14.18      14.9
P-1       32    13.84      18.0
Cmmm      16    13.46      18.1
Fmm2      16    13.52      23.7
Pm        32    13.48      26.3
P1        32    13.69      29.7
P1        32    14.10      29.7

The lowest of them:
P1; a 6.592, b 6.592, c 11.184, α 73.2, β 85.7, γ 74.3
In 0.720 0.314 0.772
In 0.077 0.823 0.483
In 0.833 0.229 0.208
In 0.958 0.939 0.041
In 0.817 0.666 0.296
In 0.201 0.833 0.772
In 0.566 0.334 0.483
In 0.332 0.727 0.209
In 0.459 0.436 0.042
In 0.314 0.168 0.295
Si 0.155 0.338 0.631
Si 0.973 0.498 0.945
Si 0.630 0.817 0.624
Si 0.472 0.001 0.946
Ni 0.397 0.580 0.635
Ni 0.186 0.479 0.413
Ni 0.825 0.540 0.540
Ni 0.957 0.247 0.419
Ni 0.101 0.179 0.845
Ni 0.961 0.600 0.728
Ni 0.079 0.508 0.144
Ni 0.323 0.398 0.848
Ni 0.703 0.673 0.059
Ni 0.853 0.038 0.628
Ni 0.692 0.985 0.414
Ni 0.311 0.054 0.540
Ni 0.464 0.756 0.415
Ni 0.592 0.670 0.840
Ni 0.465 0.096 0.729
Ni 0.580 0.004 0.148
Ni 0.816 0.889 0.852
Ni 0.206 0.175 0.060
In has 9 to 11 neighbours at 2.50–3.29 Å (uncounted ones from 3.06, among them Si); Si has 7 or 8 neighbours at 2.32–2.68 Å; Ni has 8 to 12 neighbours at 2.32–2.91 Å (uncounted ones from 2.68).

The lowest states of the two searches for InSiNi3, in the potential:
group  atoms  Å³/atom  meV/atom
C2/c      40    13.06       0.0
Pbcm      20    13.06       0.2
Cm        20    12.89       5.3
Cm        40    13.10      15.3
P21/c     20    13.00      19.8
P21/c     20    13.00      19.8
Cmc21     10    12.77      20.2
Cmc21     10    12.77      20.2
P1        40    13.12      21.3
Pnma      20    12.84      26.9
Pm        20    13.18      32.5
Pnma      20    12.72      33.2

The lowest of them:
C2/c; a 9.902, b 16.212, c 6.506, α 90.0, β 90.2, γ 90.0
In 8f 0.374 0.052 0.394
In 8f 0.875 0.050 0.395
Si 8f 0.374 0.171 0.947
Si 8f 0.375 0.681 0.928
Ni 4e 0.500 0.925 0.250
Ni 4e 0.500 0.193 0.250
Ni 8f 0.749 0.810 0.733
Ni 8f 0.750 0.080 0.752
Ni 8f 0.613 0.805 0.406
Ni 4e 0.500 0.416 0.250
Ni 4e 0.500 0.683 0.250
Ni 8f 0.633 0.303 0.430
In has 4 Si at 3.32–3.75 Å; Ni has 2 to 4 Si at 2.28–2.65 Å; In–Ni contacts of 2.59–2.65 Å.

The lowest states of the two searches for In2SiNi4, in the potential:
group   atoms  Å³/atom  meV/atom
P-1        21    13.60       0.0
I4/mcm     14    13.76       2.0
I4/mcm     14    13.76       2.0
Pm          7    13.85       7.0
Pm          7    13.85       7.0
Pnma       28    13.67       9.0
Pnma       28    13.67       9.0
Pmc21      14    13.92      10.7
P-1        56    13.54      14.2
P-1        56    13.54      14.2
Pnma       28    13.80      20.6
Pnma       28    13.80      20.6

The lowest of them:
P-1; a 5.045, b 6.937, c 8.669, α 107.0, β 95.7, γ 96.5
In 2i 0.850 0.399 0.701
In 2i 0.768 0.245 0.311
In 2i 0.729 0.865 0.500
Si 2i 0.620 0.684 0.011
Si 1a 0.000 0.000 0.000
Ni 2i 0.629 0.553 0.223
Ni 2i 0.119 0.679 0.985
Ni 1h 0.500 0.500 0.500
Ni 2i 0.741 0.771 0.782
Ni 2i 0.062 0.103 0.771
Ni 1d 0.500 0.000 0.000
Ni 2i 0.563 0.105 0.762
In has 12 or 13 neighbours at 2.57–3.29 Å (uncounted ones from 3.15, among them Si); Si has 8 neighbours at 2.25–2.55 Å (uncounted ones from 2.64, among them Si); Ni has 10 to 12 neighbours at 2.25–2.92 Å (uncounted ones from 2.98).

The lowest states of the two searches for In2SiNi5, in the potential:
group  atoms  Å³/atom  meV/atom
P21       32    13.26       0.0
P1        32    13.25       8.4
P1        32    13.26      11.9
C2/c      16    13.18      15.5
P1        32    13.28      16.2
P1        32    13.29      21.8
Amm2      16    13.13      32.6
P-1       16    13.31      33.0
Cm        32    13.15      33.7
P1        32    13.29      35.5
P-6       16    13.44      38.6
P1        16    13.30      40.3

The lowest of them:
P21; a 6.288, b 7.051, c 9.619, α 90.0, β 95.9, γ 90.0
In 2a 0.597 0.105 0.932
In 2a 0.087 0.905 0.929
In 2a 0.734 0.941 0.216
In 2a 0.246 0.066 0.233
Si 2a 0.408 0.891 0.575
Si 2a 0.944 0.103 0.593
Ni 2a 0.267 0.215 0.497
Ni 2a 0.424 0.769 0.815
Ni 2a 0.745 0.750 0.993
Ni 2a 0.625 0.058 0.444
Ni 2a 0.082 0.771 0.651
Ni 2a 0.735 0.928 0.721
Ni 2a 0.063 0.734 0.179
Ni 2a 0.040 0.922 0.418
Ni 2a 0.603 0.256 0.652
Ni 2a 0.274 0.082 0.737
In has 9 to 11 neighbours at 2.50–3.21 Å (uncounted ones from 3.19); Si has 10 neighbours at 2.24–2.64 Å; Ni has 8 to 13 neighbours at 2.24–2.96 Å (uncounted ones from 2.81).

The lowest states of the two searches for In2Si2Ni5, in the potential:
group  atoms  Å³/atom  meV/atom
Cm         9    13.13       0.0
Cm         9    13.13       0.0
P1        18    13.22      19.1
P-1       18    13.33      25.1
P-1       18    13.33      25.1
P1        18    13.43      28.6
P-1       18    13.39      29.2
P-1       18    13.67      34.7
P1        18    13.43      37.7
P21       18    13.49      37.8
P1        18    13.26      41.8
P1        18    13.43      43.8

The lowest of them:
Cm; a 13.084, b 3.788, c 4.947, α 90.0, β 105.5, γ 90.0
In 2a 0.504 0.000 0.091
In 2a 0.932 0.000 0.580
Si 2a 0.796 0.500 0.205
Si 2a 0.675 0.000 0.720
Ni 2a 0.604 0.500 0.424
Ni 2a 0.793 0.500 0.683
Ni 2a 0.715 0.000 0.291
Ni 2a 0.627 0.500 0.934
Ni 2a 0.857 0.000 0.027
In has 2 or 3 Si at 2.90–3.31 Å; Ni has 2 to 4 Si at 2.26–2.57 Å; In–Ni contacts of 2.56–2.66 Å.

The lowest states of the two searches for InSi2Ni5, in the potential:
group  atoms  Å³/atom  meV/atom
P21/m     16    12.33       0.0
P21/m     16    12.33       0.0
P21/m     32    12.16       0.4
P-1       32    12.23       0.4
P21       32    12.06       4.4
Pm        32    12.27       6.4
P-1       32    12.27       8.0
Pm        32    12.26       8.2
Pmn21     32    12.16       9.2
Pm        32    12.39       9.6
Cm        16    12.32      10.1
P1        32    12.26      11.2

The lowest of them:
P21/m; a 5.912, b 3.458, c 9.684, α 90.0, β 94.6, γ 90.0
In 2e 0.307 0.250 0.448
Si 2e 0.751 0.250 0.922
Si 2e 0.771 0.250 0.267
Ni 2e 0.147 0.250 0.911
Ni 2e 0.970 0.750 0.367
Ni 2e 0.867 0.750 0.799
Ni 2e 0.494 0.750 0.909
Ni 2e 0.491 0.250 0.718
In has 6 Si at 3.32–3.97 Å; Ni has 2 to 5 Si at 2.21–2.52 Å; In–Ni contacts of 2.52 Å.
